# Inelastic neutron scattering: Si3SnHgSe9, polymorph F2

The nominal charges in Si3SnHgSe9 are Si +4, Sn +4, Hg +2 and Se -2.

Inelastic neutron scattering of polymorph F2: peaks of a powder's coherent one-phonon spectrum at 20 K, from the learned potential's phonons, averaged over Q from 2 to 10 1/Å
Polymorph F2 is an ensemble of orderings, and the values are those of ordering F2-1 (P1, 28 atoms) alone. It stands for 92% of the weight at 300 K, which is its own and that of any other orderings that weren't calculated and are assigned to it. It is periodic, so disorder among the sites isn't included.
A peak is a bin, 0.89 meV wide, that stands over three combined standard errors above the dip between it and any higher one. The search starts after the first bin that lies wholly above 0.1 THz, and at most the ten highest are listed.
| Energy (meV) | THz | S (fm² per meV and atom) | Standard error of S over ten batches of directions |
| --- | --- | --- | --- |
| 4.0 | 0.97 | 0.5502 | ±0.0083 |
| 9.4 | 2.26 | 0.2456 | ±0.0026 |
| 12.9 | 3.12 | 0.1659 | ±0.0023 |
| 16.5 | 3.98 | 0.1506 | ±0.0025 |
| 20.9 | 5.06 | 0.0469 | ±0.0007 |
| 22.7 | 5.49 | 0.0655 | ±0.0014 |
| 24.5 | 5.92 | 0.0902 | ±0.0013 |
| 27.2 | 6.57 | 0.0616 | ±0.0010 |
| 29.0 | 7.00 | 0.0964 | ±0.0011 |
| 30.7 | 7.43 | 0.0326 | ±0.0009 |

Limits and warnings
The bars cover the sampling alone. Incoherent scattering, absorption, scattering by several phonons and the modes' widths are left out, as is which Q and E an instrument can reach.
With the force constants interpolated between the supercell's own wave vectors, ordering F2-1 has imaginary modes down to 0.47i THz, which are left out of any sum that meets them. At q = (5/37, 2/37, 10/37) in the conventional cell's reciprocal axes, interpolation gives 0.47i THz, and a supercell that holds that wave vector gives 0.38 THz. So that mode is an artefact of the interpolation. False softness tends to overstate the atoms' thermal motion, and makes other values that hang on the lowest modes less sure.
With the force constants interpolated between the supercell's own wave vectors, ordering F2-5 has imaginary modes down to 0.41i THz, which are left out of any sum that meets them. At q = (−1/19, −2/19, −2/19) in the conventional cell's reciprocal axes, interpolation gives 0.41i THz, and a supercell that holds that wave vector gives 0.24 THz. So that mode is an artefact of the interpolation. False softness tends to overstate the atoms' thermal motion, and makes other values that hang on the lowest modes less sure.
For Hg in ordering F2-1 45% of the rms force isn't harmonic at 300 K, so that element's motion is rough from there.
For Hg in ordering F2-5 62% of the rms force isn't harmonic at 600 K, so that element's motion is rough from there.
No separate long-range electric term is added to the phonons, so the splitting of longitudinal from transverse optical modes is missing at Γ and rough near it.
Neutrons are strongly absorbed by natural Hg, and that absorption is left out.

Wall time and hardware
The phonons, the pair distributions and the neutron spectra together, in the learned potential, for ordering F2-1 (28 atoms in the cell): 27 s on one H100 and 20 CPU cores, both shared with up to five other calculations.
The phonons, the pair distributions and the neutron spectra together, in the learned potential, for ordering F2-5 (56 atoms in the cell): 63 s on one H100 and 20 CPU cores, both shared with up to five other calculations.
